# A search for the voltage window for F2-407: Zn5Fe5Co5Br24O3

Its self-consistent runs, the preliminary ones and those for corrections included. Energies and band edges depend on the cutoff and k-points, and different programs and functionals share no zero
| Program | Functional | Cutoff (eV) | Cell | Å³/atom | k-points | Energy (eV) | Pressure (GPa) | Largest force (eV/Å) |
| --- | --- | --- | --- | --- | --- | --- | --- | --- |
| VASP | r2scan+rvv10 (spin) | 500 | Co1Br2 | 25.939 | 12 | −41.90382 |  | 0.0261 |
| VASP | r2scan+rvv10 (spin) | 600 | Co1Br2 | 24.451 | 12 | −41.95502 | −0.033 | 0.0028 |
| VASP | r2scan+rvv10 | 500 | Co1Br2 | 24.451 | 12 | −40.50847 |  | 0.7872 |
| VASP | r2scan+rvv10 (spin) | 500 | Co1Br2 | 24.451 | 12 | −41.91760 |  | 0.0022 |
| VASP | r2scan+rvv10 (spin) | 500 | Co2Br4 | 24.451 | 13 | −83.82967 |  | 0.0178 |
| VASP | r2scan+rvv10 (spin) | 500 | Co1Br2 | 24.451 | 14 | −41.91975 |  | 0.0021 |
| VASP | r2scan+rvv10 (spin) | 500 | Co2Br4 | 24.451 | 7 | −83.84772 |  | 0.0096 |
| VASP | r2scan+rvv10 (spin) | 500 | Co2Br4 | 24.451 | 16 | −83.82930 |  | 0.0165 |
| VASP | r2scan+rvv10 (spin) | 600 | Co2Br4 | 24.451 | 25 | −83.92228 | −0.144 | 0.0092 |
| VASP | r2scan+rvv10 (spin) | 500 | Fe1Br2 | 27.953 | 21 | −43.25956 |  | 0.1040 |
| VASP | r2scan+rvv10 (spin) | 600 | Fe1Br2 | 25.204 | 34 | −43.48285 | −0.083 | 0.0092 |
| VASP | r2scan+rvv10 (spin) | 600 | Fe1Br2 | 25.177 | 21 | −43.47903 | −0.070 | 0.0049 |
| VASP | r2scan+rvv10 (spin) | 600 | Fe1Br2 | 25.177 | 78 | −43.35468 | −0.885 | 0.0967 |
| VASP | r2scan+rvv10 | 500 | Fe1Br2 | 25.177 | 53 | −41.77652 |  | 1.3097 |
| VASP | r2scan+rvv10 (spin) | 500 | Fe1Br2 | 25.177 | 53 | −43.29025 |  | 0.0918 |
| VASP | r2scan+rvv10 (spin) | 500 | Fe2Br4 | 25.177 | 30 | −86.85153 |  | 0.0278 |
| VASP | r2scan+rvv10 (spin) | 500 | Fe2Br4 | 25.177 | 46 | −86.80545 |  | 0.1073 |
| VASP | r2scan+rvv10 (spin) | 500 | Fe2Br4 | 25.177 | 32 | −86.57843 |  | 0.0852 |
| VASP | r2scan+rvv10 (spin) | 500 | Fe1Br2 | 25.177 | 60 | −43.28618 |  | 0.0898 |
| VASP | r2scan+rvv10 (spin) | 500 | Fe2Br4 | 25.177 | 34 | −86.43829 |  | 0.0760 |
| VASP | r2scan+rvv10 (spin) | 500 | Fe1Br2 | 25.177 | 60 | −43.28943 |  | 0.0910 |
| VASP | r2scan+rvv10 (spin) | 500 | Fe2Br4 | 25.177 | 50 | −86.84550 |  | 0.0437 |
| VASP | r2scan+rvv10 (spin) | 500 | Fe4Br8 | 25.177 | 20 | −173.61436 |  | 0.1052 |
| VASP | r2scan+rvv10 (spin) | 500 | Fe1Br2 | 25.177 | 57 | −43.29337 |  | 0.0927 |
| VASP | r2scan+rvv10 (spin) | 600 | Fe2Br4 | 25.072 | 11 | −86.92992 | 0.058 | 0.0086 |
| VASP | r2scan+rvv10 (spin) | 600 | Fe2Br4 | 25.068 | 14 | −86.96673 | −0.043 | 0.0012 |
| VASP | r2scan+rvv10 (spin) | 600 | Fe2Br4 | 25.068 | 46 | −86.56007 | −0.333 | 0.0472 |
| VASP | r2scan+rvv10 (spin) | 600 | Fe2Br4 | 25.068 | 91 | −86.56278 | −0.345 | 0.0470 |
| VASP | r2scan+rvv10 (spin) | 600 | Fe2Br4 | 25.128 | 91 | −86.94510 | −0.029 | 0.0085 |
| VASP | r2scan+rvv10 (spin) | 500 | Fe1Br2 | 27.953 | 53 | −43.25395 |  | 0.1001 |
| VASP | r2scan+rvv10 (spin) | 500 | Fe2Br4 | 27.953 | 34 | −86.35913 |  | 0.1101 |
| VASP | r2scan+rvv10 (spin) | 500 | Fe1Br2 | 27.953 | 60 | −43.25279 |  | 0.1001 |
| VASP | r2scan+rvv10 (spin) | 500 | Zn16Br32 | 32.265 | 3 | −602.11630 |  | 0.0382 |
| VASP | r2scan+rvv10 | 600 | Zn16Br32 | 28.784 | 3 | −602.57781 | 0.052 | 0.0067 |
| VASP | r2scan+rvv10 | 600 | Zn16Br32 | 28.829 | 3 | −602.57741 | −0.012 | 0.0020 |
| VASP | r2scan+rvv10 | 600 | Zn16Br32 | 28.829 | 5 | −602.65208 | 0.023 | 0.0067 |
| VASP | r2scan+rvv10 (spin) | 500 | Fe1Co1 | 11.441 | 19 | −29.52657 |  | 0.0000 |
| VASP | r2scan+rvv10 (spin) | 600 | Fe1Co1 | 11.267 | 40 | −29.61465 | 0.465 | 0.0000 |
| VASP | r2scan+rvv10 | 500 | Fe1Co1 | 11.267 | 85 | −27.00465 |  | 0.0000 |
| VASP | r2scan+rvv10 (spin) | 500 | Fe1Co1 | 11.267 | 85 | −29.52119 |  | 0.0000 |
| VASP | r2scan+rvv10 (spin) | 500 | Fe2Co2 | 11.267 | 45 | −57.33778 |  | 0.0000 |
| VASP | r2scan+rvv10 (spin) | 500 | Fe2Co2 | 11.267 | 189 | −57.02414 |  | 0.0000 |
| VASP | r2scan+rvv10 (spin) | 500 | Fe2Co2 | 11.267 | 115 | −57.51061 |  | 1.0443 |
| VASP | r2scan+rvv10 (spin) | 500 | Fe4Co4 | 11.267 | 65 | −114.41456 |  | 0.0000 |
| VASP | r2scan+rvv10 (spin) | 500 | Fe4Co4 | 11.267 | 65 | −118.08455 |  | 0.0000 |
| VASP | r2scan+rvv10 (spin) | 600 | Fe1Co1 | 11.267 | 168 | −29.61824 | 0.416 | 0.0000 |
| VASP | r2scan+rvv10 (spin) | 500 | Fe6O8 | 10.751 | 4 | −159.30043 |  | 0.0158 |
| VASP | r2scan+rvv10 (spin) | 600 | Fe6O8 | 10.684 | 8 | −159.68650 | 0.069 | 0.0109 |
| VASP | r2scan+rvv10 | 500 | Fe6O8 | 10.684 | 10 | −150.12415 |  | 0.5139 |
| VASP | r2scan+rvv10 (spin) | 500 | Fe6O8 | 10.684 | 10 | −159.29487 |  | 0.0166 |
| VASP | r2scan+rvv10 (spin) | 500 | Fe6O8 | 10.684 | 18 | −159.90878 |  | 0.4779 |
| VASP | r2scan+rvv10 (spin) | 500 | Fe6O8 | 10.684 | 10 | −160.63191 |  | 0.5359 |
| VASP | r2scan+rvv10 (spin) | 600 | Fe6O8 | 10.322 | 8 | −161.19161 | 0.024 | 0.0008 |
| VASP | r2scan+rvv10 (spin) | 600 | Fe6O8 | 10.322 | 20 | −161.19141 | −0.155 | 0.0283 |
| VASP | r2scan+rvv10 (spin) | 500 | Co1Br2 | 27.670 | 21 | −41.87142 |  | 0.0105 |
| VASP | r2scan+rvv10 (spin) | 600 | Co1Br2 | 24.403 | 18 | −41.95515 | −0.082 | 0.0071 |
| VASP | r2scan+rvv10 (spin) | 600 | Co1Br2 | 24.368 | 18 | −41.95374 | 0.041 | 0.0013 |
| VASP | r2scan+rvv10 | 500 | Co1Br2 | 24.368 | 21 | −40.49666 |  | 0.7945 |
| VASP | r2scan+rvv10 (spin) | 500 | Co1Br2 | 24.368 | 21 | −41.91926 |  | 0.0030 |
| VASP | r2scan+rvv10 (spin) | 500 | Co2Br4 | 24.368 | 18 | −83.82878 |  | 0.0180 |
| VASP | r2scan+rvv10 (spin) | 500 | Co1Br2 | 24.368 | 21 | −41.91989 |  | 0.0033 |
| VASP | r2scan+rvv10 (spin) | 500 | Co2Br4 | 24.368 | 12 | −83.84573 |  | 0.0102 |
| VASP | r2scan+rvv10 (spin) | 500 | Co1Br2 | 24.368 | 21 | −41.91866 |  | 0.0033 |
| VASP | r2scan+rvv10 (spin) | 500 | Co2Br4 | 24.368 | 20 | −83.82981 |  | 0.0153 |
| VASP | r2scan+rvv10 (spin) | 500 | Co1Br2 | 24.368 | 26 | −41.91823 |  | 0.0017 |
| VASP | r2scan+rvv10 (spin) | 600 | Co2Br4 | 24.172 | 9 | −83.92082 | −0.038 | 0.0020 |
| VASP | r2scan+rvv10 (spin) | 600 | Co2Br4 | 24.172 | 50 | −83.92271 | 0.018 | 0.0023 |
| VASP | r2scan+rvv10 (spin) | 500 | Co1Br2 | 27.670 | 53 | −41.87150 |  | 0.0114 |
| VASP | r2scan+rvv10 (spin) | 500 | Co2Br4 | 27.670 | 34 | −83.72855 |  | 0.0090 |
| VASP | r2scan+rvv10 (spin) | 500 | Co1Br2 | 27.670 | 60 | −41.87136 |  | 0.0106 |
| VASP | r2scan+rvv10 (spin) | 500 | Fe1Br2 | 27.713 | 12 | −43.23833 |  | 0.0829 |
| VASP | r2scan+rvv10 (spin) | 600 | Fe1Br2 | 24.660 | 24 | −43.35146 | 0.010 | 0.0027 |
| VASP | r2scan+rvv10 (spin) | 600 | Fe1Br2 | 24.644 | 24 | −43.35137 | 0.007 | 0.0002 |
| VASP | r2scan+rvv10 | 500 | Fe1Br2 | 24.644 | 31 | −41.86005 |  | 1.3206 |
| VASP | r2scan+rvv10 (spin) | 500 | Fe1Br2 | 24.644 | 31 | −43.30687 |  | 0.0009 |
| VASP | r2scan+rvv10 (spin) | 500 | Fe2Br4 | 24.644 | 43 | −86.82554 |  | 0.0683 |
| VASP | r2scan+rvv10 (spin) | 500 | Fe1Br2 | 24.644 | 38 | −43.30623 |  | 0.0004 |
| VASP | r2scan+rvv10 (spin) | 500 | Fe2Br4 | 24.644 | 19 | −86.61919 |  | 0.0047 |
| VASP | r2scan+rvv10 (spin) | 500 | Fe2Br4 | 24.644 | 39 | −86.46294 |  | 0.0678 |
| VASP | r2scan+rvv10 (spin) | 500 | Fe1Br2 | 24.640 | 47 | −43.28782 |  | 0.0412 |
| VASP | r2scan+rvv10 (spin) | 500 | Fe1Br2 | 24.644 | 24 | −43.29173 |  | 0.0047 |
| VASP | r2scan+rvv10 (spin) | 500 | Fe1Br2 | 24.640 | 47 | −43.28959 |  | 0.0386 |
| VASP | r2scan+rvv10 (spin) | 500 | Fe2Br4 | 24.640 | 38 | −86.84457 |  | 0.0887 |
| VASP | r2scan+rvv10 (spin) | 500 | Fe2Br4 | 24.640 | 38 | −86.83941 |  | 0.0341 |
| VASP | r2scan+rvv10 (spin) | 600 | Fe2Br4 | 25.026 | 13 | −86.94225 | −0.031 | 0.0109 |
| VASP | r2scan+rvv10 (spin) | 600 | Fe2Br4 | 24.994 | 23 | −86.96816 | 0.016 | 0.0040 |
| VASP | r2scan+rvv10 (spin) | 600 | Fe2Br4 | 25.026 | 40 | −86.57708 | −0.447 | 0.1206 |
| VASP | r2scan+rvv10 (spin) | 600 | Fe2Br4 | 25.026 | 85 | −86.94349 | 0.134 | 0.0102 |
| VASP | r2scan+rvv10 (spin) | 600 | Fe2Br4 | 24.994 | 68 | −86.96907 | 0.155 | 0.0032 |
| VASP | r2scan+rvv10 (spin) | 500 | Fe1Br2 | 27.713 | 28 | −43.25767 |  | 0.0823 |
| VASP | r2scan+rvv10 (spin) | 500 | Fe2Br4 | 27.713 | 34 | −86.74736 |  | 0.0643 |
| VASP | r2scan+rvv10 (spin) | 500 | Fe1Br2 | 27.713 | 29 | −43.26091 |  | 0.0846 |
| VASP | r2scan+rvv10 (spin) | 500 | Fe1Br2 | 24.994 | 56 | −43.28435 |  | 0.0620 |
| VASP | r2scan+rvv10 (spin) | 500 | Fe2Br4 | 24.994 | 28 | −86.85393 |  | 0.0086 |
| VASP | r2scan+rvv10 (spin) | 500 | Fe1Br2 | 24.994 | 56 | −43.41373 |  | 0.0892 |
| VASP | r2scan+rvv10 (spin) | 500 | Fe2Br4 | 24.994 | 28 | −86.82930 |  | 0.0751 |
| VASP | r2scan+rvv10 (spin) | 500 | Fe2Br4 | 24.994 | 28 | −86.85354 |  | 0.0049 |
| VASP | r2scan+rvv10 (spin) | 500 | Fe2Br4 | 24.994 | 28 | −86.85026 |  | 0.0504 |
| VASP | r2scan+rvv10 (spin) | 500 | Fe2Br4 | 24.994 | 28 | −86.85166 |  | 0.0444 |
| VASP | r2scan+rvv10 (spin) | 600 | Fe2Br4 | 25.004 | 23 | −86.96786 | −0.011 | 0.0075 |
| VASP | r2scan+rvv10 (spin) | 600 | Fe2Br4 | 25.004 | 68 | −86.96889 | 0.120 | 0.0085 |
| VASP | r2scan+rvv10 (spin) | 500 | Co4Fe3 | 11.392 | 15 | −102.34372 |  | 0.2211 |
| VASP | r2scan+rvv10 (spin) | 600 | Co4Fe3 | 11.193 | 21 | −102.79098 | 0.236 | 0.0144 |
| VASP | r2scan+rvv10 | 500 | Co4Fe3 | 11.193 | 40 | −94.14647 |  | 0.0155 |
| VASP | r2scan+rvv10 (spin) | 500 | Co4Fe3 | 11.193 | 40 | −102.43552 |  | 0.0932 |
| VASP | r2scan+rvv10 (spin) | 500 | Co4Fe3 | 11.193 | 40 | −100.72948 |  | 0.7943 |
| VASP | r2scan+rvv10 (spin) | 500 | Co4Fe3 | 11.193 | 40 | −99.20330 |  | 0.9741 |
| VASP | r2scan+rvv10 (spin) | 500 | Co4Fe3 | 11.193 | 40 | −100.72038 |  | 0.2774 |
| VASP | r2scan+rvv10 (spin) | 500 | Co4Fe3 | 11.193 | 40 | −102.43552 |  | 0.0964 |
| VASP | r2scan+rvv10 (spin) | 500 | Co8Fe6 | 11.193 | 51 | −198.19064 |  | 0.2708 |
| VASP | r2scan+rvv10 (spin) | 500 | Co4Fe3 | 11.193 | 51 | −102.45647 |  | 0.0573 |
| VASP | r2scan+rvv10 (spin) | 500 | Co8Fe6 | 11.193 | 28 | −203.58540 |  | 0.5547 |
| VASP | r2scan+rvv10 (spin) | 500 | Co8Fe6 | 11.193 | 51 | −198.39529 |  | 0.3334 |
| VASP | r2scan+rvv10 (spin) | 600 | Co4Fe3 | 11.193 | 72 | −102.80387 | 0.191 | 0.0342 |
| VASP | r2scan+rvv10 (spin) | 500 | Fe6O8 | 10.750 | 4 | −159.30087 |  | 0.0316 |
| VASP | r2scan+rvv10 (spin) | 600 | Fe6O8 | 10.683 | 8 | −159.68686 | −0.017 | 0.0126 |
| VASP | r2scan+rvv10 | 500 | Fe6O8 | 10.683 | 10 | −150.12863 |  | 0.5131 |
| VASP | r2scan+rvv10 (spin) | 500 | Fe6O8 | 10.683 | 10 | −159.29548 |  | 0.0145 |
| VASP | r2scan+rvv10 (spin) | 500 | Fe6O8 | 10.683 | 18 | −159.90998 |  | 0.4771 |
| VASP | r2scan+rvv10 (spin) | 500 | Fe6O8 | 10.683 | 10 | −160.63378 |  | 0.5348 |
| VASP | r2scan+rvv10 (spin) | 600 | Fe6O8 | 10.308 | 8 | −161.18988 | 0.268 | 0.0123 |
| VASP | r2scan+rvv10 (spin) | 600 | Fe6O8 | 10.308 | 20 | −161.19235 | 0.135 | 0.0396 |
| VASP | r2scan+rvv10 (spin) | 500 | Fe4O6 | 10.229 | 13 | −111.10627 |  | 0.0813 |
| VASP | r2scan+rvv10 (spin) | 600 | Fe4O6 | 10.246 | 13 | −111.38241 | 0.034 | 0.0098 |
| VASP | r2scan+rvv10 (spin) | 600 | Fe4O6 | 10.246 | 32 | −111.38109 | 0.055 | 0.0086 |
| VASP | r2scan+rvv10 | 500 | Fe4O6 | 10.246 | 16 | −105.29723 |  | 0.7244 |
| VASP | r2scan+rvv10 (spin) | 500 | Fe4O6 | 10.246 | 16 | −111.11388 |  | 0.0334 |
| VASP | r2scan+rvv10 (spin) | 500 | Fe4O6 | 10.246 | 16 | −112.62923 |  | 0.1549 |
| VASP | r2scan+rvv10 (spin) | 500 | Fe4O6 | 10.246 | 16 | −112.04611 |  | 0.2179 |
| VASP | r2scan+rvv10 (spin) | 500 | Fe4O6 | 10.246 | 16 | −111.85858 |  | 0.4332 |
| VASP | r2scan+rvv10 (spin) | 500 | Fe8O12 | 10.246 | 20 | −223.94568 |  | 0.2150 |
| VASP | r2scan+rvv10 (spin) | 500 | Fe8O12 | 10.246 | 20 | −224.32247 |  | 0.3780 |
| VASP | r2scan+rvv10 (spin) | 600 | Fe4O6 | 9.866 | 6 | −113.00785 | 0.116 | 0.0032 |
| VASP | r2scan+rvv10 (spin) | 500 | Fe2Br6 | 29.284 | 5 | −114.13127 |  | 0.0897 |
| VASP | r2scan+rvv10 (spin) | 600 | Fe2Br6 | 27.334 | 4 | −114.30783 | 0.036 | 0.0128 |
| VASP | r2scan+rvv10 | 500 | Fe2Br6 | 27.334 | 5 | −110.55133 |  | 1.2243 |
| VASP | r2scan+rvv10 (spin) | 500 | Fe2Br6 | 27.334 | 5 | −114.18038 |  | 0.0158 |
| VASP | r2scan+rvv10 (spin) | 500 | Fe2Br6 | 27.334 | 5 | −114.19044 |  | 0.0584 |
| VASP | r2scan+rvv10 (spin) | 500 | Fe4Br12 | 27.334 | 4 | −228.40728 |  | 0.0186 |
| VASP | r2scan+rvv10 (spin) | 500 | Fe2Br6 | 27.334 | 8 | −114.18050 |  | 0.0154 |
| VASP | r2scan+rvv10 (spin) | 500 | Fe4Br12 | 27.334 | 4 | −228.37740 |  | 0.0572 |
| VASP | r2scan+rvv10 (spin) | 600 | Fe2Br6 | 27.334 | 19 | −114.31919 | −0.218 | 0.0652 |
| VASP | r2scan+rvv10 (spin) | 600 | Fe4Br12 | 27.334 | 10 | −228.66647 | −0.019 | 0.0185 |
| VASP | r2scan+rvv10 (spin) | 500 | Br8Fe3 | 34.688 | 8 | −157.32634 |  | 0.1524 |
| VASP | r2scan+rvv10 (spin) | 600 | Br8Fe3 | 29.388 | 8 | −157.75153 | −0.004 | 0.0129 |
| VASP | r2scan+rvv10 (spin) | 600 | Br8Fe3 | 29.345 | 8 | −157.75148 | −0.000 | 0.0013 |
| VASP | r2scan+rvv10 (spin) | 600 | Br8Fe3 | 29.345 | 24 | −157.75185 | 0.059 | 0.0027 |
| VASP | r2scan+rvv10 | 500 | Br8Fe3 | 29.345 | 12 | −150.27722 |  | 1.3253 |
| VASP | r2scan+rvv10 (spin) | 500 | Br8Fe3 | 29.345 | 12 | −157.55442 |  | 0.0068 |
| VASP | r2scan+rvv10 (spin) | 500 | Br8Fe3 | 29.345 | 12 | −157.45133 |  | 0.1709 |
| VASP | r2scan+rvv10 (spin) | 500 | Br16Fe6 | 29.345 | 8 | −315.32886 |  | 0.1545 |
| VASP | r2scan+rvv10 (spin) | 500 | Br8Fe3 | 29.345 | 13 | −157.55475 |  | 0.0073 |
| VASP | r2scan+rvv10 (spin) | 500 | Br8Fe3 | 29.345 | 12 | −157.53053 |  | 0.4487 |
| VASP | r2scan+rvv10 (spin) | 500 | Br16Fe6 | 29.345 | 6 | −315.36710 |  | 0.1517 |
| VASP | r2scan+rvv10 (spin) | 500 | Br16Fe6 | 29.345 | 6 | −314.87209 |  | 0.1358 |
| VASP | r2scan+rvv10 (spin) | 600 | Br16Fe6 | 29.049 | 4 | −315.77366 | 0.012 | 0.0148 |
| VASP | r2scan+rvv10 (spin) | 600 | Br16Fe6 | 29.078 | 6 | −315.78273 | −0.019 | 0.0057 |
| VASP | r2scan+rvv10 (spin) | 600 | Br16Fe6 | 29.078 | 13 | −315.78282 | 0.025 | 0.0052 |
| VASP | r2scan+rvv10 (spin) | 500 | Br8Fe3 | 34.688 | 13 | −157.32563 |  | 0.1520 |
| VASP | r2scan+rvv10 (spin) | 500 | Br8Fe3 | 34.688 | 13 | −157.25616 |  | 0.1159 |
| VASP | r2scan+rvv10 (spin) | 500 | Br16Fe6 | 34.688 | 8 | −314.86431 |  | 0.1633 |
| VASP | r2scan+rvv10 (spin) | 500 | Fe6Br18 | 28.708 | 3 | −342.37186 |  | 0.1854 |
| VASP | r2scan+rvv10 (spin) | 600 | Fe6Br18 | 27.462 | 3 | −342.89304 | −0.016 | 0.0150 |
| VASP | r2scan+rvv10 (spin) | 600 | Fe6Br18 | 27.462 | 14 | −342.90599 | 0.029 | 0.0180 |
| VASP | r2scan+rvv10 | 500 | Fe6Br18 | 27.462 | 4 | −331.64489 |  | 1.2182 |
| VASP | r2scan+rvv10 (spin) | 500 | Fe6Br18 | 27.462 | 4 | −342.51652 |  | 0.0170 |
| VASP | r2scan+rvv10 (spin) | 500 | Fe6Br18 | 27.462 | 4 | −342.53610 |  | 0.0630 |
| VASP | r2scan+rvv10 (spin) | 500 | Fe6Br18 | 27.462 | 4 | −342.56306 |  | 0.0231 |
| VASP | r2scan+rvv10 (spin) | 500 | Fe6Br18 | 27.462 | 4 | −342.54235 |  | 0.0655 |
| VASP | r2scan+rvv10 (spin) | 500 | Fe6Br18 | 27.462 | 4 | −342.54020 |  | 0.0657 |
| VASP | r2scan+rvv10 (spin) | 600 | Fe6Br18 | 27.462 | 9 | −342.95372 | −0.062 | 0.0208 |
| VASP | r2scan+rvv10 (spin) | 500 | Co1Br2 | 26.897 | 10 | −41.88705 |  | 0.0210 |
| VASP | r2scan+rvv10 (spin) | 600 | Co1Br2 | 24.509 | 8 | −41.95615 | 0.004 | 0.0004 |
| VASP | r2scan+rvv10 (spin) | 600 | Co1Br2 | 24.420 | 8 | −41.95649 | −0.012 | 0.0053 |
| VASP | r2scan+rvv10 | 500 | Co1Br2 | 24.420 | 10 | −40.48097 |  | 0.7549 |
| VASP | r2scan+rvv10 (spin) | 500 | Co1Br2 | 24.420 | 10 | −41.91906 |  | 0.0059 |
| VASP | r2scan+rvv10 (spin) | 500 | Co2Br4 | 24.420 | 13 | −83.82383 |  | 0.0160 |
| VASP | r2scan+rvv10 (spin) | 500 | Co2Br4 | 24.420 | 8 | −83.84572 |  | 0.0113 |
| VASP | r2scan+rvv10 (spin) | 500 | Co1Br2 | 24.420 | 16 | −41.91915 |  | 0.0057 |
| VASP | r2scan+rvv10 (spin) | 500 | Co2Br4 | 24.420 | 21 | −83.82921 |  | 0.0129 |
| VASP | r2scan+rvv10 (spin) | 500 | Co1Br2 | 24.420 | 20 | −41.91956 |  | 0.0063 |
| VASP | r2scan+rvv10 (spin) | 600 | Co2Br4 | 24.420 | 20 | −83.92029 | −0.023 | 0.0118 |
| VASP | r2scan+rvv10 (spin) | 500 | Co1Br2 | 26.897 | 28 | −41.88734 |  | 0.0207 |
| VASP | r2scan+rvv10 (spin) | 500 | Co2Br4 | 26.897 | 36 | −83.76094 |  | 0.0405 |
| VASP | r2scan+rvv10 (spin) | 500 | Fe1Br2 | 26.829 | 10 | −43.28601 |  | 0.0400 |
| VASP | r2scan+rvv10 (spin) | 600 | Fe1Br2 | 24.727 | 16 | −43.35136 | −0.005 | 0.0005 |
| VASP | r2scan+rvv10 (spin) | 600 | Fe1Br2 | 24.581 | 16 | −43.35106 | 0.062 | 0.0003 |
| VASP | r2scan+rvv10 | 500 | Fe1Br2 | 24.581 | 28 | −41.86503 |  | 1.3171 |
| VASP | r2scan+rvv10 (spin) | 500 | Fe1Br2 | 24.581 | 28 | −43.30194 |  | 0.0010 |
| VASP | r2scan+rvv10 (spin) | 500 | Fe2Br4 | 24.581 | 46 | −86.81966 |  | 0.0678 |
| VASP | r2scan+rvv10 (spin) | 500 | Fe1Br2 | 24.581 | 35 | −43.31137 |  | 0.0064 |
| VASP | r2scan+rvv10 (spin) | 500 | Fe2Br4 | 24.581 | 16 | −86.60872 |  | 0.0038 |
| VASP | r2scan+rvv10 (spin) | 500 | Fe2Br4 | 24.581 | 42 | −86.82202 |  | 0.0686 |
| VASP | r2scan+rvv10 (spin) | 500 | Fe1Br2 | 24.577 | 34 | −43.28760 |  | 0.0448 |
| VASP | r2scan+rvv10 (spin) | 500 | Fe1Br2 | 24.581 | 16 | −43.29142 |  | 0.0044 |
| VASP | r2scan+rvv10 (spin) | 500 | Fe1Br2 | 24.577 | 34 | −43.28902 |  | 0.0425 |
| VASP | r2scan+rvv10 (spin) | 500 | Fe2Br4 | 24.577 | 20 | −86.44982 |  | 0.0423 |
| VASP | r2scan+rvv10 (spin) | 500 | Fe2Br4 | 24.577 | 20 | −86.80451 |  | 0.0398 |
| VASP | r2scan+rvv10 (spin) | 600 | Fe2Br4 | 25.364 | 13 | −86.96359 | −0.074 | 0.0085 |
| VASP | r2scan+rvv10 (spin) | 600 | Fe2Br4 | 25.364 | 42 | −86.96396 | −0.080 | 0.0085 |
| VASP | r2scan+rvv10 (spin) | 500 | Fe1Co1 | 11.238 | 30 | −29.50171 |  | 0.0000 |
| VASP | r2scan+rvv10 (spin) | 600 | Fe1Co1 | 11.275 | 90 | −29.62016 | −0.062 | 0.0000 |
| VASP | r2scan+rvv10 | 500 | Fe1Co1 | 11.275 | 168 | −27.00294 |  | 0.0000 |
| VASP | r2scan+rvv10 (spin) | 500 | Fe1Co1 | 11.275 | 168 | −29.51557 |  | 0.0000 |
| VASP | r2scan+rvv10 (spin) | 500 | Fe2Co2 | 11.275 | 102 | −57.33475 |  | 0.0000 |
| VASP | r2scan+rvv10 (spin) | 500 | Fe1Co1 | 11.275 | 201 | −29.51371 |  | 0.0000 |
| VASP | r2scan+rvv10 (spin) | 500 | Fe2Co2 | 11.275 | 160 | −57.02420 |  | 0.0000 |
| VASP | r2scan+rvv10 (spin) | 500 | Fe1Co1 | 11.275 | 180 | −29.51478 |  | 0.0000 |
| VASP | r2scan+rvv10 (spin) | 500 | Fe2Co2 | 11.275 | 180 | −57.50627 |  | 1.0326 |
| VASP | r2scan+rvv10 (spin) | 500 | Fe1Co1 | 11.275 | 180 | −29.51688 |  | 0.0000 |
| VASP | r2scan+rvv10 (spin) | 500 | Fe4Co4 | 11.275 | 93 | −114.41502 |  | 0.0000 |
| VASP | r2scan+rvv10 (spin) | 500 | Fe4Co4 | 11.275 | 93 | −118.05491 |  | 0.0000 |
| VASP | r2scan+rvv10 (spin) | 600 | Fe1Co1 | 11.275 | 392 | −29.61837 | 0.271 | 0.0000 |
| VASP | r2scan+rvv10 (spin) | 500 | Co3Fe2 | 11.357 | 18 | −72.89696 |  | 0.0546 |
| VASP | r2scan+rvv10 (spin) | 600 | Co3Fe2 | 11.151 | 21 | −73.14952 | 0.083 | 0.0026 |
| VASP | r2scan+rvv10 | 500 | Co3Fe2 | 11.151 | 60 | −67.16728 |  | 0.0397 |
| VASP | r2scan+rvv10 (spin) | 500 | Co3Fe2 | 11.151 | 60 | −72.93916 |  | 0.0220 |
| VASP | r2scan+rvv10 (spin) | 500 | Co3Fe2 | 11.151 | 60 | −71.16465 |  | 0.2733 |
| VASP | r2scan+rvv10 (spin) | 500 | Co3Fe2 | 11.151 | 60 | −71.46927 |  | 0.6108 |
| VASP | r2scan+rvv10 (spin) | 500 | Co3Fe2 | 11.151 | 60 | −71.16465 |  | 0.2712 |
| VASP | r2scan+rvv10 (spin) | 500 | Co3Fe2 | 11.151 | 60 | −71.46148 |  | 0.8993 |
| VASP | r2scan+rvv10 (spin) | 500 | Co6Fe4 | 11.151 | 62 | −141.33468 |  | 0.4890 |
| VASP | r2scan+rvv10 (spin) | 500 | Co3Fe2 | 11.151 | 65 | −72.93231 |  | 0.0169 |
| VASP | r2scan+rvv10 (spin) | 500 | Co6Fe4 | 11.151 | 40 | −144.47707 |  | 0.4966 |
| VASP | r2scan+rvv10 (spin) | 500 | Co6Fe4 | 11.151 | 62 | −141.16559 |  | 0.2783 |
| VASP | r2scan+rvv10 (spin) | 600 | Co3Fe2 | 11.151 | 87 | −73.17594 | 0.108 | 0.0183 |
| VASP | r2scan+rvv10 (spin) | 500 | Fe2Br2O2 | 19.506 | 15 | −75.13954 |  | 0.1662 |
| VASP | r2scan+rvv10 (spin) | 600 | Fe2Br2O2 | 18.161 | 15 | −75.32083 | 0.025 | 0.0067 |
| VASP | r2scan+rvv10 (spin) | 600 | Fe2Br2O2 | 18.157 | 16 | −75.32056 | −0.003 | 0.0005 |
| VASP | r2scan+rvv10 (spin) | 600 | Fe2Br2O2 | 18.157 | 53 | −75.32121 | −0.047 | 0.0011 |
| VASP | r2scan+rvv10 | 500 | Fe2Br2O2 | 18.157 | 24 | −71.58417 |  | 1.5038 |
| VASP | r2scan+rvv10 (spin) | 500 | Fe2Br2O2 | 18.157 | 24 | −75.18572 |  | 0.0100 |
| VASP | r2scan+rvv10 (spin) | 500 | Fe2Br2O2 | 18.157 | 24 | −75.24161 |  | 0.2344 |
| VASP | r2scan+rvv10 (spin) | 500 | Fe4Br4O4 | 18.157 | 20 | −151.00756 |  | 0.1163 |
| VASP | r2scan+rvv10 (spin) | 500 | Fe2Br2O2 | 18.157 | 30 | −75.18556 |  | 0.0101 |
| VASP | r2scan+rvv10 (spin) | 500 | Fe4Br4O4 | 18.157 | 15 | −150.39168 |  | 0.0253 |
| VASP | r2scan+rvv10 (spin) | 500 | Fe4Br4O4 | 18.157 | 20 | −150.53126 |  | 0.2573 |
| VASP | r2scan+rvv10 (spin) | 500 | Fe2Br2O2 | 18.157 | 28 | −75.18497 |  | 0.0088 |
| VASP | r2scan+rvv10 (spin) | 500 | Fe4Br4O4 | 18.157 | 18 | −150.99132 |  | 0.2030 |
| VASP | r2scan+rvv10 (spin) | 600 | Fe4Br4O4 | 17.761 | 10 | −151.34242 | 0.056 | 0.0208 |
| VASP | r2scan+rvv10 (spin) | 600 | Fe4Br4O4 | 17.804 | 12 | −151.32148 | 0.042 | 0.0128 |
| VASP | r2scan+rvv10 (spin) | 600 | Fe4Br4O4 | 17.761 | 36 | −151.34483 | 0.142 | 0.0214 |
| VASP | r2scan+rvv10 (spin) | 600 | Fe4Br4O4 | 17.804 | 32 | −151.32499 | 0.084 | 0.0114 |
| VASP | r2scan+rvv10 (spin) | 500 | Fe2Br2O2 | 19.506 | 33 | −75.14035 |  | 0.1659 |
| VASP | r2scan+rvv10 (spin) | 500 | Fe2Br2O2 | 19.506 | 33 | −75.20176 |  | 0.2100 |
| VASP | r2scan+rvv10 (spin) | 500 | Fe4Br4O4 | 19.506 | 26 | −150.90080 |  | 0.1441 |
| VASP | r2scan+rvv10 (spin) | 500 | Fe2Br2O2 | 19.506 | 36 | −75.14067 |  | 0.1660 |
| VASP | r2scan+rvv10 (spin) | 600 | Fe4Br4O4 | 17.815 | 10 | −151.34208 | −0.054 | 0.0224 |
| VASP | r2scan+rvv10 (spin) | 600 | Fe4Br4O4 | 17.742 | 10 | −151.34541 | 0.014 | 0.0049 |
